# A search for the voltage window for F1-1: Ti6Sn2PbBr36

Its self-consistent runs, the preliminary ones and those for corrections included. Energies and band edges depend on the cutoff and k-points, and different programs and functionals share no zero
| Program | Functional | Cutoff (eV) | Cell | Å³/atom | k-points | Energy (eV) | Pressure (GPa) | Largest force (eV/Å) |
| --- | --- | --- | --- | --- | --- | --- | --- | --- |
| VASP | r2scan+rvv10 (spin) | 500 | Pb4Br8 | 31.817 | 8 | −339.42451 |  | 0.0451 |
| VASP | r2scan+rvv10 | 600 | Pb4Br8 | 30.312 | 6 | −339.47095 | 0.033 | 0.0109 |
| VASP | r2scan+rvv10 | 600 | Pb4Br8 | 30.312 | 18 | −339.50761 | −0.004 | 0.0193 |
| VASP | r2scan+rvv10 (spin) | 500 | Sn4Br16 | 39.687 | 5 | −321.05590 |  | 0.0317 |
| VASP | r2scan+rvv10 | 600 | Sn4Br16 | 35.707 | 4 | −321.23352 | 0.044 | 0.0180 |
| VASP | r2scan+rvv10 | 600 | Sn4Br16 | 35.707 | 13 | −321.25049 | 0.040 | 0.0209 |
| VASP | r2scan+rvv10 (spin) | 500 | Ti8Br32 | 38.163 | 2 | −590.49854 |  | 0.1229 |
| VASP | r2scan+rvv10 | 600 | Ti8Br32 | 34.184 | 2 | −590.97671 | −0.008 | 0.0017 |
| VASP | r2scan+rvv10 | 600 | Ti8Br32 | 34.184 | 4 | −590.97827 | 0.026 | 0.0019 |
| VASP | r2scan+rvv10 (spin) | 500 | Sn4Br8 | 33.691 | 8 | −211.73754 |  | 0.0690 |
| VASP | r2scan+rvv10 | 600 | Sn4Br8 | 31.243 | 6 | −211.87910 | −0.033 | 0.0017 |
| VASP | r2scan+rvv10 | 600 | Sn4Br8 | 31.243 | 18 | −211.85539 | 0.002 | 0.0176 |
| VASP | r2scan+rvv10 (spin) | 500 | Li2Sn1Br6 | 28.891 | 7 | −121.68470 |  | 0.0455 |
| VASP | r2scan+rvv10 | 600 | Li2Sn1Br6 | 26.961 | 7 | −121.74682 | −0.020 | 0.0007 |
| VASP | r2scan+rvv10 | 600 | Li2Sn1Br6 | 26.961 | 18 | −121.74903 | 0.020 | 0.0022 |
